# Excerpts of the magnetic runs: LaYb2Ge3F19 (part 3 of 3)

These runs are our DFT code's, and start from VASP's structure. Unless another functional is named they are based on r²SCAN, with a Hubbard U where the polymorph has one.

The nominal charges in LaYb2Ge3F19 are La +3, Yb +2, Ge +4 and F -1.

Heisenberg fit, E = −Σ J s·s′ over pairs of unit spins within 9.75 Å, polymorph S30: 22 orders, rms energy 0.062 meV, rms miss of an order that is left out 0.062 meV
pair   distance (Å)  pairs a cell  J (meV)         error (meV)
Yb–Yb  4.07–4.17     4             not determined
Yb–Yb  5.23–5.23     4             not determined
Yb–Yb  5.52–5.52     1             not determined
Yb–Yb  5.78–5.98     3             not determined
Yb–Yb  6.14–6.29     5             not determined
Yb–Yb  7.44–7.63     4             not determined
Yb–Yb  7.78–7.80     2             not determined
Yb–Yb  8.03–8.10     6             not determined
Yb–Yb  8.40–8.58     5             not determined
Yb–Yb  8.64–8.83     2             not determined
Yb–Yb  9.05–9.11     2             not determined
Yb–Yb  9.39–9.59     11            not determined
Yb–Yb  9.62–9.66     2             not determined

Our DFT code, HSE06, polymorph S30, the lowest order, run in supercell 101/011/002
Crystal: 100 atoms, lattice volume = 1413.726 Å³
Magnetization: 0.0000 μB (468.0000 up, 468.0000 down)
Absolute magnetization: 8.2128 μB (∫|ρ↑−ρ↓|, with the PAW one-centre terms)
E sigma→0 (E₀):  -248445.126805 eV

Our DFT code, HSE06, polymorph S30, a rival (uuuu in 100/010/001), run in supercell 101/011/002
Crystal: 100 atoms, lattice volume = 1413.726 Å³
Magnetization: 8.0000 μB (472.0000 up, 464.0000 down)
Absolute magnetization: 8.2186 μB (∫|ρ↑−ρ↓|, with the PAW one-centre terms)
E sigma→0 (E₀):  -248445.126690 eV

That rival above the lowest order, polymorph S30. It is the closest among the orders that fit one supercell with the lowest, kept their moments before the hybrid and differ from it in the fitted pairs' alignments. The hybrid's difference is rounded to a hundredth of a meV
functional  meV a primitive cell
r²SCAN+U    0.070
HSE06       0.060
other orders that lie below that rival in r²SCAN+U and weren't run in HSE06: 9, the nearest within 0.028 meV of the lowest

No Monte Carlo for polymorph S30, as the fit doesn't determine the couplings: the orders' rms energy is under a tenth of a meV
range of the orders' energies, a spin, over k_B (K): 0.937

The lowest order after its own relaxation in r²SCAN+U+D4, polymorph S30. A supercell has its own k-mesh, so this energy doesn't compare with the primitive cell's
state         atoms  volume (Å³ an atom)  space group  E (eV)         gap (eV)  moments (μB)
lowest order  100    14.137               P1           -248799.84325  1.563     Yb -0.98,+0.99,-0.99,-0.99,+0.98,-0.99,+0.99,+0.99



Our DFT code, the lowest of the runs with spin–orbit coupling, polymorph S30. Fully relativistic potentials give this energy a zero of its own.
  R²SCAN+U gives a shell that isn't half full too little orbital moment, in an f shell by several times, so its orbital and total
  moments here are unreliable
Magnetization: |M| = 0.0000 μB,  M = (+0.0000, -0.0000, +0.0000) μB
E sigma→0 (E₀):  -248512.464942 eV
--- Hubbard shell moments (per corrected site; Tr N in electrons; μ in μ_B) ---
  shell 0 (Yb): Tr N=12.9840  μ_S=(+0.2355, +0.6195, -0.5936)  μ_L=(+0.1516, +0.4105, -0.3848)  μ=(+0.3870, +1.0299, -0.9784)
  shell 1 (Yb): Tr N=12.9798  μ_S=(-0.2352, -0.6202, +0.5947)  μ_L=(-0.1478, -0.4037, +0.3923)  μ=(-0.3830, -1.0239, +0.9869)
  shell 2 (Yb): Tr N=12.9806  μ_S=(+0.2362, +0.6194, -0.5940)  μ_L=(+0.1634, +0.3930, -0.3829)  μ=(+0.3996, +1.0124, -0.9768)
  shell 3 (Yb): Tr N=12.9827  μ_S=(+0.2354, +0.6203, -0.5944)  μ_L=(+0.1517, +0.4147, -0.3931)  μ=(+0.3871, +1.0350, -0.9875)
  shell 4 (Yb): Tr N=12.9840  μ_S=(-0.2355, -0.6195, +0.5936)  μ_L=(-0.1516, -0.4105, +0.3848)  μ=(-0.3870, -1.0299, +0.9784)
  (the other shells' lines are left out)

Our DFT code, high-frequency dielectric tensor by linear response in HSE06, polymorph S30, and the hybrid's share of exact exchange
  2.218    0.005   -0.006
  0.005    2.227   -0.012
 -0.006   -0.011    2.214
3 / trace = 3 / 6.659 = 0.451

On the structure relaxed in r2SCAN+EpsX+D4, polymorph S30 (100 atoms, P1, 13.979 Å³ an atom). The gaps are between the points of a coarse k-mesh, and so are upper limits
method and order                E (eV)         gap (eV)  net moment (μB)  moments (μB)
r2SCAN+EpsX+D4, lowest order    -248666.54544  9.027     0.0              Yb -0.99,+1.00,-1.00,-1.00,+0.99,-1.00,+1.00,+1.00
r2SCAN+EpsX+D4, parallel spins  -248666.54541  9.024     8.0              Yb +0.99,+1.00,+1.00,+1.00,+0.99,+1.00,+1.00,+1.00
HSE06+D4, lowest order          -248455.3297   3.484     0.0              Yb -0.98,-0.99,+0.99,+0.99,+0.98,+0.99,-0.99,-0.99
runs in which some moments turned over or changed size, to under a third, and which so ended in another state than they started in: the third row

The lowest order's own cell after that relaxation, and its moments over 0.3 μB, polymorph S30
a =  -5.2272   7.9445  -0.0875  (Å; length 9.510)
b =  -5.2352  -7.9675   0.0640  (Å; length 9.534)
c =  -5.2819  -1.3841  16.7956  (Å; length 17.661)
element  fractional position   moment (μB)
Yb       0.0442 0.5125 0.6210  -0.99
Yb       0.1603 0.1326 0.3975  +1.00
Yb       0.1142 0.7707 0.2967  -1.00
Yb       0.5403 0.0207 0.1344  -1.00
Yb       0.5442 0.0125 0.6210  +0.99
Yb       0.6603 0.6326 0.3975  -1.00
Yb       0.6142 0.2707 0.2967  +1.00
Yb       0.0403 0.5207 0.1344  +1.00

Starting structure, polymorph S40, from a relaxation in r²SCAN+rVV10 that didn't meet its tolerances
atoms  volume (Å³ an atom)
50     14.304

Our DFT code, linear response in r²SCAN+U, polymorph S40, in a first state, with U in = Yb 4.0 eV, cell repeated 1×1×1
Crystal: 50 atoms, lattice volume = 715.223 Å³
Yb (atom 46 and its equivalents): n₀ = 12.9782, χ₀ = -0.0097 eV⁻¹, χ = -0.0096 eV⁻¹, U = 1.761 eV
Yb (atom 47 and its equivalents): n₀ = 12.9831, χ₀ = -0.0096 eV⁻¹, χ = -0.0095 eV⁻¹, U = 1.594 eV
Yb (atom 48 and its equivalents): n₀ = 12.9843, χ₀ = -0.0104 eV⁻¹, χ = -0.0103 eV⁻¹, U = 1.177 eV
Yb (atom 49 and its equivalents): n₀ = 12.9817, χ₀ = -0.0095 eV⁻¹, χ = -0.0093 eV⁻¹, U = 1.830 eV

Mean energy of the shell's filled levels (eV), polymorph S40, and the U at which r²SCAN+U meets HSE06: U in + (HSE06 − at U in) / (at U in + 1 − at U in)
element  measured from                      HSE06  at U in  at U in + 1  U (eV)
Yb       the mean of the filled F p levels  0.137  -0.24    -0.787       3.31

Our DFT code, linear response in r²SCAN+U, polymorph S40, in the lowest state of the search below, with U in = Yb 3.31 eV, cell repeated 1×1×1
Crystal: 50 atoms, lattice volume = 715.223 Å³
Yb (atom 46 and its equivalents): n₀ = 12.9801, χ₀ = -0.0114 eV⁻¹, χ = -0.0113 eV⁻¹, U = 0.955 eV
Yb (atom 47 and its equivalents): n₀ = 12.9850, χ₀ = -0.0111 eV⁻¹, χ = -0.0110 eV⁻¹, U = 0.872 eV
Yb (atom 48 and its equivalents): n₀ = 12.9864, χ₀ = -0.0120 eV⁻¹, χ = -0.0119 eV⁻¹, U = 0.717 eV
Yb (atom 49 and its equivalents): n₀ = 12.9835, χ₀ = -0.0108 eV⁻¹, χ = -0.0107 eV⁻¹, U = 1.036 eV

Mean energy of the shell's filled levels (eV), polymorph S40, and the U at which r²SCAN+U meets HSE06: U in + (HSE06 − at U in) / (at U in + 1 − at U in)
element  measured from                      HSE06  at U in  at U in + 1  U (eV)
Yb       the mean of the filled F p levels  0.137  0.146    -0.409       3.33

U by element, polymorph S40. The U used comes from the state before the last search, as the mean over that element's sites, and the last column is how far it moves when recalculated in that search's lowest state
element  U used (eV)  from              change (eV)
Yb       3.31         matched to HSE06  0.02

Occupation-matrix control in r²SCAN+U, polymorph S40, Yb with 13 electrons: 12 of 12 starts converged (its two orbital bases give 11 distinct high-spin fillings), and the lowest 10 are listed.
  
start                                                                                     above lowest (eV an ion)  gap (eV)  moments (μB)
↑ x3 y3 z3 x(y2-z2) y(z2-x2) z(x2-y2) xyz, ↓ x3 z3 x(y2-z2) y(z2-x2) z(x2-y2) xyz         0.0000                    1.30      Yb |m| 0.98 to 0.98
↑ x3 y3 z3 x(y2-z2) y(z2-x2) z(x2-y2) xyz, ↓ x3 y3 x(y2-z2) y(z2-x2) z(x2-y2) xyz         0.0000                    1.30      Yb |m| 0.98 to 0.98
↑ x3 y3 z3 x(y2-z2) y(z2-x2) z(x2-y2) xyz, ↓ y3 z3 x(y2-z2) y(z2-x2) z(x2-y2) xyz         0.0000                    1.30      Yb |m| 0.98 to 0.98
↑ z3 xz2 yz2 z(x2-y2) xyz x(x2-3y2) y(3x2-y2), ↓ z3 xz2 yz2 z(x2-y2) xyz x(x2-3y2)        0.0000                    1.30      Yb |m| 0.98 to 0.98
↑ z3 xz2 yz2 z(x2-y2) xyz x(x2-3y2) y(3x2-y2), ↓ z3 xz2 yz2 z(x2-y2) xyz y(3x2-y2)        0.0000                    1.30      Yb |m| 0.98 to 0.98
↑ x3 y3 z3 x(y2-z2) y(z2-x2) z(x2-y2) xyz, ↓ x3 y3 z3 y(z2-x2) z(x2-y2) xyz               0.0000                    1.30      Yb |m| 0.98 to 0.98
↑ x3 y3 z3 x(y2-z2) y(z2-x2) z(x2-y2) xyz, ↓ x3 y3 z3 x(y2-z2) y(z2-x2) z(x2-y2) xyz      0.0000                    1.30      Yb |m| 0.98 to 0.98
↑ x3 y3 z3 x(y2-z2) y(z2-x2) z(x2-y2) xyz, ↓ x3 y3 z3 x(y2-z2) y(z2-x2) xyz               0.0690                    1.26      Yb |m| 0.98 to 0.99
↑ z3 xz2 yz2 z(x2-y2) xyz x(x2-3y2) y(3x2-y2), ↓ z3 yz2 z(x2-y2) xyz x(x2-3y2) y(3x2-y2)  0.0738                    1.27      Yb |m| 0.99 to 0.99
↑ z3 xz2 yz2 z(x2-y2) xyz x(x2-3y2) y(3x2-y2), ↓ z3 xz2 z(x2-y2) xyz x(x2-3y2) y(3x2-y2)  0.0841                    1.23      Yb |m| 0.99 to 0.99

The routes to the ground state at that U, polymorph S40. Each is named for its start, which the run is free to leave. The fillings tried have the nominal charge's count of electrons, or one within an electron of it. Where none of them beat the state that the search began with, an element's lowest filling is that state's
route                          E (eV)         gap (eV)  moments (μB)
lowest of all                  -124397.39689  1.298     Yb -0.98,-0.98,-0.98,-0.98
each element's lowest filling  -124397.39682  1.3       Yb +0.98,+0.98,+0.98,+0.98
Our code's search              -124397.39688  1.298     Yb +0.98,+0.98,+0.98,+0.98
U-ramping                      not converged            none

Unlike fillings after relaxation of the cell and atoms in r²SCAN+U+D4, polymorph S40. The spin orders are calculated on filling 2
state      atoms  volume (Å³ an atom)  space group  E (eV)         gap (eV)  moments (μB)
filling 1  50     14.341               P1           -124399.85927  1.435     Yb +0.98,+0.98,+0.98,+0.98
filling 2  50     14.303               P1           -124399.86067  1.457     Yb +0.98,+0.98,+0.98,+0.98

The primitive cell to which the supercells and wavevectors below refer, and its spins, polymorph S40
a =   7.9499  -0.0096  -0.0131  (Å; length 7.950)
b =   1.4113   7.8866  -0.0147  (Å; length 8.012)
c =   3.4049   0.0117  11.3980  (Å; length 11.896)
element  fractional position   moment (μB)
Yb       0.1736 0.1040 0.8781  +0.98
Yb       0.5644 0.0032 0.5597  +0.98
Yb       0.5648 0.5052 0.5406  +0.98
Yb       0.6554 0.0001 0.1971  +0.98


The order that is called the lowest from here on, polymorph S40
uuuu in 100/010/001
It lies 0.043 meV a primitive cell above udddduuu in 100/020/001, and is taken because a near-tie goes to the earlier supercell in a fixed list, and to parallel spins.

Orders of polymorph S40 that are left out of that ranking and of the fit
supercell    spins     above parallel (meV a primitive cell)  why
100/010/001  uddu      0.334                                  It lies far off the others' fit, as when an f shell's orbitals turn.
110/020/001  uuuddddu  0.889                                  It lies far off the others' fit, as when an f shell's orbitals turn.
100/010/001  uudd      0.743                                  It lies far off the others' fit, as when an f shell's orbitals turn.
200/010/001  uuuudddd  -0.284                                 It lies far off the others' fit, as when an f shell's orbitals turn.
101/011/002  udddduuu  -0.533                                 It lies far off the others' fit, as when an f shell's orbitals turn.


Our DFT code, HSE06, polymorph S40, the lowest order, run in supercell 100/020/001
Crystal: 100 atoms, lattice volume = 1430.268 Å³
Magnetization: 8.0000 μB (472.0000 up, 464.0000 down)
Absolute magnetization: 8.2178 μB (∫|ρ↑−ρ↓|, with the PAW one-centre terms)
E sigma→0 (E₀):  -248445.337358 eV

Our DFT code, HSE06, polymorph S40, a rival (udddduuu in 100/020/001), run in supercell 100/020/001
Crystal: 100 atoms, lattice volume = 1430.268 Å³
Magnetization: 0.0000 μB (468.0000 up, 468.0000 down)
Absolute magnetization: 8.2139 μB (∫|ρ↑−ρ↓|, with the PAW one-centre terms)
E sigma→0 (E₀):  -248445.337303 eV

That rival above the lowest order, polymorph S40. It is the closest among the orders that fit one supercell with the lowest, kept their moments before the hybrid and differ from it in the fitted pairs' alignments. The hybrid's difference is rounded to a hundredth of a meV
functional  meV a primitive cell
r²SCAN+U    -0.043
HSE06       0.030

No Monte Carlo for polymorph S40, as the fit doesn't determine the couplings: it misses an order that is left out by over two fifths of the rms energy
range of the orders' energies, a spin, over k_B (K): 1.13

The lowest order after its own relaxation in r²SCAN+U+D4, polymorph S40
state         atoms  volume (Å³ an atom)  space group  E (eV)         gap (eV)  moments (μB)
lowest order  50     14.303               P1           -124399.86067  1.457     Yb +0.98,+0.98,+0.98,+0.98


Our DFT code, the lowest of the runs with spin–orbit coupling, polymorph S40. Fully relativistic potentials give this energy a zero of its own.
  R²SCAN+U gives a shell that isn't half full too little orbital moment, in an f shell by several times, so its orbital and total
  moments here are unreliable
Magnetization: |M| = 3.6650 μB,  M = (-1.1348, +3.3881, +0.8157) μB
E sigma→0 (E₀):  -124256.189815 eV
--- Hubbard shell moments (per corrected site; Tr N in electrons; μ in μ_B) ---
  shell 0 (Yb): Tr N=12.9807  μ_S=(-0.2741, +0.8214, +0.1975)  μ_L=(-0.1482, +0.5342, +0.1042)  μ=(-0.4223, +1.3556, +0.3016)
  shell 1 (Yb): Tr N=12.9851  μ_S=(-0.2765, +0.8238, +0.1983)  μ_L=(-0.1945, +0.5533, +0.1326)  μ=(-0.4710, +1.3771, +0.3310)
  shell 2 (Yb): Tr N=12.9864  μ_S=(-0.2755, +0.8208, +0.1977)  μ_L=(-0.1862, +0.5231, +0.1348)  μ=(-0.4617, +1.3439, +0.3324)
  shell 3 (Yb): Tr N=12.9833  μ_S=(-0.2755, +0.8225, +0.1985)  μ_L=(-0.1759, +0.5509, +0.1239)  μ=(-0.4515, +1.3734, +0.3224)

Our DFT code, high-frequency dielectric tensor by linear response in HSE06, polymorph S40, and the hybrid's share of exact exchange
  2.207   -0.013   -0.000
 -0.013    2.222   -0.006
 -0.000   -0.006    2.197
3 / trace = 3 / 6.626 = 0.453
Our DFT code warned that the k-mesh looks too coarse for this response.

On the structure relaxed in r2SCAN+EpsX+D4, polymorph S40 (50 atoms, P1, 14.157 Å³ an atom). The gaps are between the points of a coarse k-mesh, and so are upper limits
method and order              E (eV)         gap (eV)  net moment (μB)  moments (μB)
r2SCAN+EpsX+D4, lowest order  -124332.91572  8.875     4.0              Yb +1.00,+1.00,+0.99,+0.99
HSE06+D4, lowest order        -124227.7475   3.301     4.0              Yb +0.99,+0.99,+0.98,+0.98

The lowest order's own cell after that relaxation, and its moments over 0.3 μB, polymorph S40
a =   7.8958  -0.0006  -0.0100  (Å; length 7.896)
b =   1.4106   7.8767   0.0083  (Å; length 8.002)
c =   3.3862   0.0479  11.3770  (Å; length 11.870)
element  fractional position   moment (μB)
Yb       0.1741 0.1015 0.8780  +0.99
Yb       0.5651 0.0022 0.5596  +0.99
Yb       0.5626 0.5057 0.5415  +0.99
Yb       0.6530 0.9996 0.1975  +0.99

Starting structure, polymorph S69, as r²SCAN+rVV10 relaxed it
atoms  volume (Å³ an atom)
25     14.230

Our DFT code, linear response in r²SCAN+U, polymorph S69, in a first state, with U in = Yb 4.0 eV, cell repeated 2×1×1
Crystal: 50 atoms, lattice volume = 711.476 Å³
Yb (atom 23 and its equivalents): n₀ = 12.9816, χ₀ = -0.0104 eV⁻¹, χ = -0.0102 eV⁻¹, U = 1.209 eV
Yb (atom 24 and its equivalents): n₀ = 12.9804, χ₀ = -0.0087 eV⁻¹, χ = -0.0085 eV⁻¹, U = 2.508 eV

Mean energy of the shell's filled levels (eV), polymorph S69, and the U at which r²SCAN+U meets HSE06: U in + (HSE06 − at U in) / (at U in + 1 − at U in)
element  measured from                      HSE06  at U in  at U in + 1  U (eV)
Yb       the mean of the filled F p levels  0.324  -0.066   -0.613       3.29

Our DFT code, linear response in r²SCAN+U, polymorph S69, in the lowest state of the search below, with U in = Yb 3.29 eV, cell repeated 2×1×1
Crystal: 50 atoms, lattice volume = 711.476 Å³
Yb (atom 23 and its equivalents): n₀ = 12.9839, χ₀ = -0.0125 eV⁻¹, χ = -0.0124 eV⁻¹, U = 0.666 eV
Yb (atom 24 and its equivalents): n₀ = 12.9819, χ₀ = -0.0100 eV⁻¹, χ = -0.0098 eV⁻¹, U = 1.456 eV

Mean energy of the shell's filled levels (eV), polymorph S69, and the U at which r²SCAN+U meets HSE06: U in + (HSE06 − at U in) / (at U in + 1 − at U in)
element  measured from                      HSE06  at U in  at U in + 1  U (eV)
Yb       the mean of the filled F p levels  0.324  0.328    -0.225       3.3

U by element, polymorph S69. The U used comes from the state before the last search, as the mean over that element's sites, and the last column is how far it moves when recalculated in that search's lowest state
element  U used (eV)  from              change (eV)
Yb       3.29         matched to HSE06  0.01

Occupation-matrix control in r²SCAN+U, polymorph S69, Yb with 13 electrons: 12 of 12 starts converged (its two orbital bases give 11 distinct high-spin fillings), and the lowest 10 are listed.
  
start                                                                                     above lowest (eV an ion)  gap (eV)  moments (μB)
↑ z3 xz2 yz2 z(x2-y2) xyz x(x2-3y2) y(3x2-y2), ↓ z3 xz2 yz2 z(x2-y2) xyz y(3x2-y2)        0.0000                    2.05      Yb +0.98,+0.99
↑ x3 y3 z3 x(y2-z2) y(z2-x2) z(x2-y2) xyz, ↓ x3 y3 z3 y(z2-x2) z(x2-y2) xyz               0.0000                    2.06      Yb +0.98,+0.99
↑ z3 xz2 yz2 z(x2-y2) xyz x(x2-3y2) y(3x2-y2), ↓ z3 xz2 yz2 z(x2-y2) xyz x(x2-3y2)        0.0000                    2.05      Yb +0.98,+0.99
↑ x3 y3 z3 x(y2-z2) y(z2-x2) z(x2-y2) xyz, ↓ x3 y3 z3 x(y2-z2) z(x2-y2) xyz               0.0000                    2.06      Yb +0.98,+0.99
↑ z3 xz2 yz2 z(x2-y2) xyz x(x2-3y2) y(3x2-y2), ↓ z3 yz2 z(x2-y2) xyz x(x2-3y2) y(3x2-y2)  0.0000                    2.06      Yb +0.98,+0.99
↑ x3 y3 z3 x(y2-z2) y(z2-x2) z(x2-y2) xyz, ↓ x3 y3 z3 x(y2-z2) y(z2-x2) xyz               0.0000                    2.05      Yb +0.98,+0.99
↑ x3 y3 z3 x(y2-z2) y(z2-x2) z(x2-y2) xyz, ↓ x3 y3 z3 x(y2-z2) y(z2-x2) z(x2-y2)          0.0002                    2.06      Yb +0.98,+0.99
↑ z3 xz2 yz2 z(x2-y2) xyz x(x2-3y2) y(3x2-y2), ↓ z3 xz2 z(x2-y2) xyz x(x2-3y2) y(3x2-y2)  0.0572                    1.97      Yb +0.99,+0.99
↑ x3 y3 z3 x(y2-z2) y(z2-x2) z(x2-y2) xyz, ↓ x3 z3 x(y2-z2) y(z2-x2) z(x2-y2) xyz         0.2199                    1.74      Yb +0.99,+0.99
↑ x3 y3 z3 x(y2-z2) y(z2-x2) z(x2-y2) xyz, ↓ y3 z3 x(y2-z2) y(z2-x2) z(x2-y2) xyz         0.2220                    1.72      Yb +0.99,+0.99

The routes to the ground state at that U, polymorph S69. Each is named for its start, which the run is free to leave. The fillings tried have the nominal charge's count of electrons, or one within an electron of it. Where none of them beat the state that the search began with, an element's lowest filling is that state's
route                          E (eV)         gap (eV)  moments (μB)
lowest of all                  -62198.67945   2.055     Yb +0.98,+0.99
each element's lowest filling  -62198.67944   2.058     Yb +0.98,+0.99
Our code's search              -62198.67945   2.055     Yb +0.98,+0.99
U-ramping                      not converged            none

Unlike fillings after relaxation of the cell and atoms in r²SCAN+U+D4, polymorph S69. The spin orders are calculated on filling 2
state      atoms  volume (Å³ an atom)  space group  E (eV)        gap (eV)  moments (μB)
filling 1  25     14.582               P1           -62199.94056  2.087     Yb +0.98,+0.99
filling 2  25     14.582               P1           -62199.94056  2.087     Yb +0.98,+0.99

The primitive cell to which the supercells and wavevectors below refer, and its spins, polymorph S69
a =   5.2326  -0.0103  -0.0155  (Å; length 5.233)
b =   0.2548   8.3696   0.0171  (Å; length 8.373)
c =   2.4286  -0.0485   8.3165  (Å; length 8.664)
element  fractional position   moment (μB)
Yb       0.3054 0.9958 0.7791  +0.98
Yb       0.8722 0.6286 0.6527  +0.99

Collinear spin orders in r²SCAN+U, polymorph S69: the lowest 14 of 21, each against parallel spins in its own supercell (rows of the matrix on the primitive cell)
supercell    spins   above parallel (meV a primitive cell)  gap (eV)
100/010/001  ud      -0.205                                 2.07
110/020/001  uddu    -0.174                                 2.08
200/010/001  uudd    -0.117                                 2.08
110/020/001  uudd    -0.086                                 2.08
101/012/003  uuuddd  -0.066                                 2.07
101/012/003  uuuddu  -0.065                                 2.07
101/010/002  uudd    -0.032                                 2.08
200/010/001  uddu    -0.022                                 2.08
101/012/003  uududd  -0.012                                 2.07
101/011/002  uudd    -0.009                                 2.08
100/020/001  uddu    0.009                                  2.07
101/010/002  uddu    0.011                                  2.08
101/011/002  uddu    0.016                                  2.08
100/010/002  uddu    0.018                                  2.07

The order that is called the lowest from here on, polymorph S69
ud in 100/010/001

Heisenberg fit, E = −Σ J s·s′ over pairs of unit spins within 8.5 Å, polymorph S69: 21 orders, rms energy 0.084 meV, rms miss of an order that is left out 0.084 meV
pair   distance (Å)  pairs a cell  J (meV)         error (meV)
Yb–Yb  4.14–4.14     1             not determined
Yb–Yb  4.20–4.20     1             not determined
Yb–Yb  5.23–5.23     2             not determined
Yb–Yb  5.92–5.92     1             not determined
Yb–Yb  6.09–6.09     1             not determined
Yb–Yb  7.91–7.91     1             not determined
Yb–Yb  8.37–8.37     2             not determined
Yb–Yb  8.45–8.45     1             not determined

Our DFT code, HSE06, polymorph S69, the lowest order, run in supercell 110/020/001
Crystal: 50 atoms, lattice volume = 729.121 Å³
Magnetization: 0.0000 μB (234.0000 up, 234.0000 down)
Absolute magnetization: 4.1045 μB (∫|ρ↑−ρ↓|, with the PAW one-centre terms)
E sigma→0 (E₀):  -124222.815673 eV

Our DFT code, HSE06, polymorph S69, a rival (uddu in 110/020/001), run in supercell 110/020/001
Crystal: 50 atoms, lattice volume = 729.121 Å³
Magnetization: 0.0000 μB (234.0000 up, 234.0000 down)
Absolute magnetization: 4.1065 μB (∫|ρ↑−ρ↓|, with the PAW one-centre terms)
E sigma→0 (E₀):  -124222.815605 eV

That rival above the lowest order, polymorph S69. It is the closest among the orders that fit one supercell with the lowest, kept their moments before the hybrid and differ from it in the fitted pairs' alignments. The hybrid's difference is rounded to a hundredth of a meV
functional  meV a primitive cell
r²SCAN+U    0.030
HSE06       0.030

No Monte Carlo for polymorph S69, as the fit doesn't determine the couplings: the orders' rms energy is under a tenth of a meV
range of the orders' energies, a spin, over k_B (K): 1.93

The lowest order after its own relaxation in r²SCAN+U+D4, polymorph S69
state         atoms  volume (Å³ an atom)  space group  E (eV)        gap (eV)  moments (μB)
lowest order  25     14.582               P1           -62199.94061  2.092     Yb +0.98,-0.99


Our DFT code, the lowest of the runs with spin–orbit coupling, polymorph S69. Fully relativistic potentials give this energy a zero of its own.
  R²SCAN+U gives a shell that isn't half full too little orbital moment, in an f shell by several times, so its orbital and total
  moments here are unreliable
Magnetization: |M| = 0.0006 μB,  M = (-0.0005, -0.0003, +0.0001) μB
E sigma→0 (E₀):  -62128.114478 eV
--- Hubbard shell moments (per corrected site; Tr N in electrons; μ in μ_B) ---
  shell 0 (Yb): Tr N=12.9837  μ_S=(+0.6286, +0.6283, +0.0001)  μ_L=(+0.4134, +0.4110, -0.0034)  μ=(+1.0420, +1.0393, -0.0033)
  shell 1 (Yb): Tr N=12.9818  μ_S=(-0.6306, -0.6299, -0.0000)  μ_L=(-0.4242, -0.4157, +0.0019)  μ=(-1.0547, -1.0456, +0.0019)

Our DFT code, high-frequency dielectric tensor by linear response in HSE06, polymorph S69, and the hybrid's share of exact exchange
  2.197    0.010    0.015
  0.010    2.169    0.010
  0.015    0.010    2.180
3 / trace = 3 / 6.546 = 0.458

On the structure relaxed in r2SCAN+EpsX+D4, polymorph S69 (25 atoms, P1, 14.372 Å³ an atom). The gaps are between the points of a coarse k-mesh, and so are upper limits
method and order                E (eV)        gap (eV)  net moment (μB)  moments (μB)
r2SCAN+EpsX+D4, lowest order    -62166.06423  9.395     0.0              Yb +1.00,-1.00
r2SCAN+EpsX+D4, parallel spins  -62166.06422  9.396     2.0              Yb +1.00,+1.00
HSE06+D4, lowest order          -62113.90612  4.024     0.0              Yb +0.99,-0.99

The lowest order's own cell after that relaxation, and its moments over 0.3 μB, polymorph S69
a =   5.2068  -0.0180  -0.0207  (Å; length 5.207)
b =   0.2413   8.3146   0.0579  (Å; length 8.318)
c =   2.4084  -0.0109   8.2889  (Å; length 8.632)
element  fractional position   moment (μB)
Yb       0.3054 0.9957 0.7800  +1.00
Yb       0.8732 0.6287 0.6510  -1.00

Starting structure, polymorph S78, from a relaxation in r²SCAN+rVV10 that didn't meet its tolerances
atoms  volume (Å³ an atom)
50     14.203

Our DFT code, linear response in r²SCAN+U, polymorph S78, in a first state, with U in = Yb 4.0 eV, cell repeated 1×1×1
Crystal: 50 atoms, lattice volume = 710.167 Å³
Yb (atom 46 and its equivalents): n₀ = 12.9811, χ₀ = -0.0099 eV⁻¹, χ = -0.0097 eV⁻¹, U = 1.495 eV
Yb (atom 47 and its equivalents): n₀ = 12.9795, χ₀ = -0.0084 eV⁻¹, χ = -0.0082 eV⁻¹, U = 2.914 eV
Yb (atom 48 and its equivalents): n₀ = 12.9825, χ₀ = -0.0099 eV⁻¹, χ = -0.0098 eV⁻¹, U = 1.615 eV
Yb (atom 49 and its equivalents): n₀ = 12.9792, χ₀ = -0.0086 eV⁻¹, χ = -0.0084 eV⁻¹, U = 2.550 eV

Mean energy of the shell's filled levels (eV), polymorph S78, and the U at which r²SCAN+U meets HSE06: U in + (HSE06 − at U in) / (at U in + 1 − at U in)
element  measured from                      HSE06  at U in  at U in + 1  U (eV)
Yb       the mean of the filled F p levels  0.141  -0.24    -0.785       3.3

Our DFT code, linear response in r²SCAN+U, polymorph S78, in the lowest state of the search below, with U in = Yb 3.3 eV, cell repeated 1×1×1
Crystal: 50 atoms, lattice volume = 710.167 Å³
The response gave no U.

Mean energy of the shell's filled levels (eV), polymorph S78, and the U at which r²SCAN+U meets HSE06: U in + (HSE06 − at U in) / (at U in + 1 − at U in)
element  measured from                      HSE06  at U in  at U in + 1  U (eV)
Yb       the mean of the filled F p levels  0.141  0.153    -0.4         3.32

U by element, polymorph S78. The U used comes from the state before the last search, as the mean over that element's sites, and the last column is how far it moves when recalculated in that search's lowest state
element  U used (eV)  from              change (eV)
Yb       3.3          matched to HSE06  0.02

Occupation-matrix control in r²SCAN+U, polymorph S78, Yb with 13 electrons: 12 of 12 starts converged (its two orbital bases give 11 distinct high-spin fillings), and the lowest 10 are listed.
  
start                                                                                     above lowest (eV an ion)  gap (eV)  moments (μB)
↑ z3 xz2 yz2 z(x2-y2) xyz x(x2-3y2) y(3x2-y2), ↓ z3 xz2 yz2 z(x2-y2) xyz y(3x2-y2)        0.0000                    1.51      Yb |m| 0.98 to 0.99
↑ x3 y3 z3 x(y2-z2) y(z2-x2) z(x2-y2) xyz, ↓ y3 z3 x(y2-z2) y(z2-x2) z(x2-y2) xyz         0.0000                    1.51      Yb |m| 0.98 to 0.99
↑ z3 xz2 yz2 z(x2-y2) xyz x(x2-3y2) y(3x2-y2), ↓ z3 xz2 yz2 z(x2-y2) xyz x(x2-3y2)        0.0000                    1.51      Yb |m| 0.98 to 0.99
↑ x3 y3 z3 x(y2-z2) y(z2-x2) z(x2-y2) xyz, ↓ x3 y3 z3 x(y2-z2) y(z2-x2) xyz               0.0000                    1.51      Yb |m| 0.98 to 0.99
↑ x3 y3 z3 x(y2-z2) y(z2-x2) z(x2-y2) xyz, ↓ x3 y3 z3 x(y2-z2) y(z2-x2) z(x2-y2) xyz      0.0000                    1.51      Yb |m| 0.98 to 0.99
↑ x3 y3 z3 x(y2-z2) y(z2-x2) z(x2-y2) xyz, ↓ x3 y3 z3 x(y2-z2) y(z2-x2) z(x2-y2)          0.0296                    1.37      Yb |m| 0.98 to 0.99
↑ x3 y3 z3 x(y2-z2) y(z2-x2) z(x2-y2) xyz, ↓ x3 y3 z3 y(z2-x2) z(x2-y2) xyz               0.0539                    1.41      Yb |m| 0.99 to 0.99
↑ z3 xz2 yz2 z(x2-y2) xyz x(x2-3y2) y(3x2-y2), ↓ z3 yz2 z(x2-y2) xyz x(x2-3y2) y(3x2-y2)  0.0545                    1.41      Yb |m| 0.99 to 0.99
↑ z3 xz2 yz2 z(x2-y2) xyz x(x2-3y2) y(3x2-y2), ↓ z3 xz2 z(x2-y2) xyz x(x2-3y2) y(3x2-y2)  0.0594                    1.42      Yb |m| 0.99 to 0.99
↑ x3 y3 z3 x(y2-z2) y(z2-x2) z(x2-y2) xyz, ↓ x3 y3 z3 x(y2-z2) z(x2-y2) xyz               0.0598                    1.41      Yb |m| 0.99 to 0.99

The routes to the ground state at that U, polymorph S78. Each is named for its start, which the run is free to leave. The fillings tried have the nominal charge's count of electrons, or one within an electron of it. Where none of them beat the state that the search began with, an element's lowest filling is that state's
route                          E (eV)         gap (eV)  moments (μB)
lowest of all                  -124397.29973  1.508     Yb -0.98,+0.99,-0.98,+0.99
each element's lowest filling  -124397.29964  1.512     Yb +0.98,+0.99,+0.98,+0.99
Our code's search              -124397.29957  1.508     Yb +0.98,+0.99,+0.98,+0.99
U-ramping                      not converged            none

Unlike fillings after relaxation of the cell and atoms in r²SCAN+U+D4, polymorph S78. The spin orders are calculated on filling 2
state      atoms  volume (Å³ an atom)  space group  E (eV)         gap (eV)  moments (μB)
filling 1  50     14.673               P1           -124399.8176   1.615     Yb +0.98,+0.99,+0.98,+0.99
filling 2  50     14.671               P1           -124399.81767  1.615     Yb +0.98,+0.99,+0.98,+0.99

The primitive cell to which the supercells and wavevectors below refer, and its spins, polymorph S78
a =   5.3026  -0.0043   0.0044  (Å; length 5.303)
b =  -0.1470   8.3267   0.0356  (Å; length 8.328)
c =  -0.2158  -0.6391  16.6115  (Å; length 16.625)
element  fractional position   moment (μB)
Yb       0.8087 0.9948 0.8773  +0.98
Yb       0.3118 0.3571 0.8089  +0.99
Yb       0.7958 0.4880 0.6304  +0.98
Yb       0.7774 0.3437 0.3003  +0.99

Collinear spin orders in r²SCAN+U, polymorph S78: the lowest 14 of 29, each against parallel spins in its own supercell (rows of the matrix on the primitive cell)
supercell    spins     above parallel (meV a primitive cell)  gap (eV)
100/010/002  uduududd  -0.129                                 1.58
100/010/001  uduu      -0.121                                 1.57
100/010/001  udud      -0.119                                 1.58
100/010/002  ududdudu  -0.119                                 1.57
100/010/001  uudd      -0.080                                 1.58
100/010/001  uudu      -0.075                                 1.58
101/010/002  udduduud  -0.069                                 1.59
101/010/002  udddduuu  -0.069                                 1.59
101/010/002  uuuudddd  -0.067                                 1.59
101/010/002  uuuddddu  -0.067                                 1.59
101/011/002  uuuuddud  -0.064                                 1.58
101/011/002  udduduud  -0.059                                 1.58
101/011/002  udddduuu  -0.058                                 1.58
101/010/002  ududdudu  -0.055                                 1.58

The order that is called the lowest from here on, polymorph S78
uduu in 100/010/001
It lies 0.008 meV a primitive cell above uduududd in 100/010/002, and is taken because a near-tie goes to the earlier supercell in a fixed list, and to parallel spins.

Orders of polymorph S78 that are left out of that ranking and of the fit
supercell    spins     above parallel (meV a primitive cell)  why
101/011/002  uduuduud  0.462                                  It lies far off the others' fit, as when an f shell's orbitals turn.
101/011/002  ududdudu  0.256                                  It lies far off the others' fit, as when an f shell's orbitals turn.
100/011/002  ududdudu  0.532                                  It lies far off the others' fit, as when an f shell's orbitals turn.
100/010/001  uduu      0.130                                  It lies far off the others' fit, as when an f shell's orbitals turn.
100/010/001  uudd      0.765                                  It lies far off the others' fit, as when an f shell's orbitals turn.
101/010/002  uduuudud  0.867                                  It lies far off the others' fit, as when an f shell's orbitals turn.
100/020/001  uududdud  -1.392                                 It lies far off the others' fit, as when an f shell's orbitals turn.
100/020/001  uudddduu  -1.387                                 It lies far off the others' fit, as when an f shell's orbitals turn.

Heisenberg fit, E = −Σ J s·s′ over pairs of unit spins within 8.25 Å, polymorph S78: 29 orders, rms energy 0.073 meV, rms miss of an order that is left out 0.011 meV
pair   distance (Å)  pairs a cell  J (meV)         error (meV)
Yb–Yb  4.11–4.11     1             -0.016          0.002
Yb–Yb  4.19–4.20     2             -0.016          0.001
Yb–Yb  4.22–4.22     1             -0.011          0.002
Yb–Yb  5.30–5.30     4             0.000           0.001
Yb–Yb  5.58–5.58     1             not determined
Yb–Yb  5.79–5.79     1             not determined
Yb–Yb  5.91–5.91     1             not determined
Yb–Yb  5.95–5.95     1             not determined
Yb–Yb  6.07–6.07     1             not determined
Yb–Yb  7.52–7.52     1             not determined
Yb–Yb  7.69–7.70     2             not determined
Yb–Yb  7.81–7.81     1             not determined
Yb–Yb  7.87–7.89     2             not determined
Yb–Yb  8.00–8.00     1             not determined
Yb–Yb  8.14–8.14     1             not determined
Yb–Yb  8.20–8.20     1             not determined

Our DFT code, HSE06, polymorph S78, the lowest order, run in supercell 100/010/001
Crystal: 50 atoms, lattice volume = 733.569 Å³
Magnetization: 2.0000 μB (235.0000 up, 233.0000 down)
Absolute magnetization: 4.1052 μB (∫|ρ↑−ρ↓|, with the PAW one-centre terms)
E sigma→0 (E₀):  -124222.823517 eV

Our DFT code, HSE06, polymorph S78, a rival (udud in 100/010/001), run in supercell 100/010/001
Crystal: 50 atoms, lattice volume = 733.569 Å³
Magnetization: 0.0000 μB (234.0000 up, 234.0000 down)
Absolute magnetization: 4.1052 μB (∫|ρ↑−ρ↓|, with the PAW one-centre terms)
E sigma→0 (E₀):  -124222.823517 eV

That rival above the lowest order, polymorph S78. It is the closest among the orders that fit one supercell with the lowest, kept their moments before the hybrid and differ from it in the fitted pairs' alignments. The hybrid's difference is rounded to a hundredth of a meV
functional  meV a primitive cell
r²SCAN+U    0.002
HSE06       -0.000
other orders that lie below that rival in r²SCAN+U and weren't run in HSE06: 1, the nearest within 0.008 meV of the lowest

No Monte Carlo for polymorph S78, as the fit doesn't determine the couplings: the orders' rms energy is under a tenth of a meV
range of the orders' energies, a spin, over k_B (K): 0.709

The lowest order after its own relaxation in r²SCAN+U+D4, polymorph S78
state         atoms  volume (Å³ an atom)  space group  E (eV)         gap (eV)  moments (μB)
lowest order  50     14.671               P1           -124399.81779  1.615     Yb +0.98,-0.99,+0.98,+0.99



Our DFT code, the lowest of the runs with spin–orbit coupling, polymorph S78. Fully relativistic potentials give this energy a zero of its own.
  R²SCAN+U gives a shell that isn't half full too little orbital moment, in an f shell by several times, so its orbital and total
  moments here are unreliable
Magnetization: |M| = 1.8359 μB,  M = (-0.2594, +1.3379, -1.2302) μB
E sigma→0 (E₀):  -124256.190757 eV
--- Hubbard shell moments (per corrected site; Tr N in electrons; μ in μ_B) ---
  shell 0 (Yb): Tr N=12.9830  μ_S=(-0.1263, +0.6485, -0.5964)  μ_L=(-0.0851, +0.4216, -0.4016)  μ=(-0.2113, +1.0701, -0.9980)
  shell 1 (Yb): Tr N=12.9812  μ_S=(-0.1260, +0.6501, -0.5977)  μ_L=(-0.0815, +0.4259, -0.4061)  μ=(-0.2075, +1.0760, -1.0038)
  shell 2 (Yb): Tr N=12.9843  μ_S=(-0.1258, +0.6490, -0.5966)  μ_L=(-0.0835, +0.4341, -0.3901)  μ=(-0.2094, +1.0831, -0.9867)
  shell 3 (Yb): Tr N=12.9810  μ_S=(+0.1264, -0.6491, +0.5972)  μ_L=(+0.0863, -0.4198, +0.4049)  μ=(+0.2127, -1.0689, +1.0020)

Our DFT code, high-frequency dielectric tensor by linear response in HSE06, polymorph S78, and the hybrid's share of exact exchange
  2.188   -0.006    0.008
 -0.006    2.168   -0.015
  0.008   -0.015    2.163
3 / trace = 3 / 6.519 = 0.46

On the structure relaxed in r2SCAN+EpsX+D4, polymorph S78 (50 atoms, P1, 14.516 Å³ an atom). The gaps are between the points of a coarse k-mesh, and so are upper limits
method and order                E (eV)         gap (eV)  net moment (μB)  moments (μB)
r2SCAN+EpsX+D4, lowest order    -124331.83421  9.168     2.0              Yb +1.00,-1.00,+1.00,+1.00
r2SCAN+EpsX+D4, parallel spins  -124331.83419  9.166     4.0              Yb +1.00,+1.00,+1.00,+1.00
HSE06+D4, lowest order          -124227.76198  3.539     2.0              Yb +0.99,-0.99,+0.99,+0.99

The lowest order's own cell after that relaxation, and its moments over 0.3 μB, polymorph S78
a =   5.2987   0.0021   0.0007  (Å; length 5.299)
b =  -0.1369   8.2724  -0.0016  (Å; length 8.274)
c =  -0.2278  -0.7094  16.5580  (Å; length 16.575)
element  fractional position   moment (μB)
Yb       0.8103 0.9960 0.8768  +1.00
Yb       0.3125 0.3584 0.8088  -1.00
Yb       0.7968 0.4881 0.6303  +1.00
Yb       0.7768 0.3401 0.2987  +1.00
